# More states and competing phases in DFT: KRbTa3AuO9

DFT here is VASP in r²SCAN+rVV10.

F2, as DFT relaxed it:
P1; a 7.977, b 7.982, c 11.958, α 90.0, β 90.0, γ 90.0
K 0.001 0.999 0.667
K 0.001 0.999 0.332
K 0.501 0.999 0.667
K 0.501 0.999 0.332
Rb 0.001 0.500 0.668
Rb 0.001 0.500 0.332
Rb 0.501 0.500 0.668
Rb 0.501 0.500 0.332
Ta 0.253 0.749 0.164
Ta 0.252 0.245 0.164
Ta 0.251 0.750 0.500
Ta 0.251 0.247 0.500
Ta 0.253 0.245 0.835
Ta 0.253 0.750 0.835
Ta 0.753 0.749 0.164
Ta 0.752 0.245 0.164
Ta 0.751 0.750 0.500
Ta 0.751 0.247 0.500
Ta 0.753 0.245 0.835
Ta 0.753 0.750 0.835
Au 0.002 0.000 0.000
Au 0.001 0.499 0.999
Au 0.502 0.999 0.000
Au 0.501 0.497 0.000
O 0.248 0.761 0.000
O 0.249 0.243 0.000
O 0.249 0.001 0.170
O 0.249 0.501 0.161
O 0.000 0.753 0.166
O 0.000 0.249 0.166
O 0.250 0.248 0.332
O 0.250 0.753 0.332
O 0.000 0.755 0.500
O 0.250 0.001 0.500
O 0.000 0.246 0.500
O 0.250 0.501 0.500
O 0.250 0.248 0.667
O 0.250 0.753 0.667
O 0.250 0.001 0.830
O 0.000 0.249 0.834
O 0.000 0.754 0.834
O 0.250 0.501 0.838
O 0.749 0.761 0.000
O 0.749 0.243 0.000
O 0.750 0.001 0.170
O 0.749 0.501 0.161
O 0.500 0.754 0.166
O 0.500 0.249 0.166
O 0.750 0.248 0.332
O 0.750 0.753 0.332
O 0.500 0.755 0.500
O 0.750 0.001 0.500
O 0.500 0.246 0.500
O 0.750 0.501 0.500
O 0.750 0.249 0.667
O 0.750 0.753 0.667
O 0.750 0.001 0.830
O 0.500 0.249 0.834
O 0.500 0.754 0.834
O 0.750 0.501 0.838
K has 12 O at 2.78–2.83 Å; Rb has 12 O at 2.82–2.87 Å; Ta has 6 O at 1.95–2.05 Å; Au has 12 O at 2.74–2.91 Å.

The relaxation of F2 on the coarser k-mesh, printed by the script:
step    energy/eV  volume/Å³  force/(eV/Å)  pressure/GPa  cycles
   1  -1265.15377    760.477        0.1989         1.233      10
   2  -1265.20529    765.398        0.2116        -0.167      15
   3  -1265.23015    766.096        0.0845        -0.287      20
   4  -1265.22514    764.997          0.13         0.064      15
   5  -1265.23593    764.855        0.0471         0.138      20
   6  -1265.23183    765.106        0.0728         0.091      18
   7  -1265.23738    765.597        0.0557        -0.072      22
   8  -1265.23881    765.573        0.0297        -0.071      21
   9  -1265.46706    765.574        0.3035        -0.052      11
  10  -1265.58983    763.821         0.185         0.086      16
  11  -1265.63254    762.419        0.1306         0.131      33
  12  -1265.64713    761.217        0.0805         0.243      23
  13  -1265.65523     761.03        0.0686         0.192      20
  14  -1265.66433    761.509        0.0418        -0.003      22
  15  -1265.66602    761.374        0.0191         0.018      21

VASP's OSZICAR for F2, on the final 3×3×2 k-mesh:
       N       E                     dE             d eps       ncg     rms          rms(c)
DAV:   1    -0.126627472055E+04   -0.12663E+04   -0.19986E+01  9495   0.214E+01    0.128E+02
DAV:   2    -0.126567975810E+04    0.59496E+00   -0.23754E+00 11415   0.944E+00    0.795E+01
DAV:   3    -0.126567941584E+04    0.34226E-03   -0.74261E-01 11760   0.486E+00    0.495E+00
DAV:   4    -0.126566782853E+04    0.11587E-01   -0.17252E-01 11625   0.202E+00    0.241E+00
DAV:   5    -0.126566574142E+04    0.20871E-02   -0.53023E-02 13095   0.104E+00    0.139E+00
DAV:   6    -0.126566609713E+04   -0.35571E-03   -0.57308E-03 12660   0.307E-01    0.138E+00
DAV:   7    -0.126566621777E+04   -0.12064E-03   -0.12014E-03 13200   0.104E-01    0.159E+00
DAV:   8    -0.126566607180E+04    0.14597E-03   -0.16713E-03 11910   0.196E-01    0.199E+00
DAV:   9    -0.126566617091E+04   -0.99111E-04   -0.12212E-03 12420   0.193E-01    0.364E+00
DAV:  10    -0.126566656731E+04   -0.39639E-03   -0.13291E-03 12180   0.155E-01    0.656E+00
DAV:  11    -0.126566623640E+04    0.33091E-03   -0.58940E-04 11040   0.121E-01    0.348E+00
DAV:  12    -0.126566604925E+04    0.18714E-03   -0.33898E-03 11055   0.280E-01    0.247E+00
DAV:  13    -0.126566603688E+04    0.12379E-04   -0.50104E-04  9690   0.902E-02    0.126E+00
DAV:  14    -0.126566600251E+04    0.34369E-04   -0.16069E-04  9180   0.698E-02    0.243E-01
DAV:  15    -0.126566600424E+04   -0.17348E-05   -0.33558E-05  5055   0.247E-02
   1 F= -.12656660E+04 E0= -.12656660E+04  d E =-.346026E-53

S1900, as DFT relaxed it:
Cm; a 5.639, b 5.639, c 11.991, α 90.0, β 90.0, γ 90.0
K 2a 0.001 0.000 0.003
Rb 2a 0.000 0.000 0.667
Ta 2a 0.507 0.000 0.172
Ta 2a 0.504 0.000 0.501
Ta 2a 0.502 0.000 0.839
Au 2a 0.003 0.000 0.333
O 2a 0.498 0.000 0.000
O 4b 0.747 0.749 0.164
O 2a 0.496 0.000 0.332
O 4b 0.746 0.251 0.495
O 2a 0.498 0.000 0.664
O 4b 0.748 0.750 0.835
K has 12 O at 2.76–2.84 Å; Rb has 12 O at 2.81–2.88 Å; Ta has 6 O at 1.92–2.10 Å; Au has 12 O at 2.77–2.87 Å.

The relaxation of S1900 on the coarser k-mesh, printed by the script:
step   energy/eV  volume/Å³  force/(eV/Å)  pressure/GPa  cycles
   1  -316.36551    190.152        0.1751         1.234      12
   2  -316.37703    190.798        0.0492         0.056      15
   3  -316.37802    190.756        0.0335        -0.041      14
   4  -316.37891    190.659        0.0216         0.032      14
   5  -316.37935    190.663         0.017         0.043      15

VASP's OSZICAR for S1900, on the final 6×6×2 k-mesh:
       N       E                     dE             d eps       ncg     rms          rms(c)
DAV:   1    -0.319994086998E+03   -0.31999E+03   -0.19045E+01  7080   0.501E+01    0.523E+01
DAV:   2    -0.317330976609E+03    0.26631E+01   -0.25102E+01  7792   0.351E+01    0.460E+01
DAV:   3    -0.316389092054E+03    0.94188E+00   -0.40952E+00  7928   0.160E+01    0.311E+01
DAV:   4    -0.316526465103E+03   -0.13737E+00   -0.15396E+00  7744   0.962E+00    0.367E+00
DAV:   5    -0.316417474766E+03    0.10899E+00   -0.31961E-01  7864   0.531E+00    0.148E+00
DAV:   6    -0.316409718082E+03    0.77567E-02   -0.94385E-02  7648   0.207E+00    0.875E-01
DAV:   7    -0.316410215526E+03   -0.49744E-03   -0.70234E-03  7880   0.627E-01    0.552E-01
DAV:   8    -0.316409987215E+03    0.22831E-03   -0.14529E-03  8288   0.363E-01    0.183E-01
DAV:   9    -0.316409960222E+03    0.26994E-04   -0.53806E-04  8648   0.166E-01    0.103E-01
DAV:  10    -0.316409975501E+03   -0.15279E-04   -0.10386E-04  8056   0.830E-02    0.942E-02
DAV:  11    -0.316409970718E+03    0.47824E-05   -0.49975E-05  7088   0.713E-02    0.496E-02
DAV:  12    -0.316409970182E+03    0.53587E-06   -0.55991E-06  3632   0.348E-02
   1 F= -.31640997E+03 E0= -.31640997E+03  d E =-.283163E-48

S31, as DFT relaxed it:
P1; a 9.612, b 9.847, c 11.429, α 99.8, β 91.5, γ 117.3
K 0.263 0.508 0.003
K 0.411 0.828 0.335
K 0.583 0.851 0.079
K 0.589 0.192 0.695
Rb 0.082 0.490 0.254
Rb 0.756 0.499 0.993
Rb 0.906 0.832 0.338
Rb 0.074 0.140 0.639
Ta 0.414 0.816 0.796
Ta 0.606 0.209 0.201
Ta 0.197 0.873 0.063
Ta 0.471 0.465 0.271
Ta 0.725 0.456 0.474
Ta 0.939 0.875 0.864
Ta 0.521 0.540 0.741
Ta 0.833 0.147 0.933
Ta 0.061 0.127 0.134
Ta 0.252 0.518 0.539
Ta 0.831 0.187 0.402
Ta 0.145 0.793 0.596
Au 0.018 0.468 0.772
Au 0.326 0.217 0.900
Au 0.339 0.113 0.433
Au 0.647 0.865 0.563
O 0.489 0.623 0.201
O 0.193 0.721 0.134
O 0.864 0.972 0.016
O 0.799 0.361 0.324
O 0.441 0.653 0.856
O 0.025 0.267 0.041
O 0.229 0.684 0.482
O 0.644 0.065 0.287
O 0.406 0.041 0.137
O 0.360 0.496 0.409
O 0.264 0.300 0.191
O 0.302 0.837 0.923
O 0.859 0.306 0.853
O 0.490 0.386 0.827
O 0.183 0.628 0.691
O 0.157 0.054 0.974
O 0.745 0.280 0.522
O 0.354 0.919 0.689
O 0.578 0.378 0.161
O 0.995 0.759 0.960
O 0.736 0.705 0.813
O 0.719 0.191 0.071
O 0.611 0.985 0.859
O 0.620 0.476 0.610
O 0.174 0.942 0.505
O 0.800 0.023 0.477
O 0.506 0.278 0.360
O 0.484 0.707 0.646
O 0.096 0.963 0.177
O 0.669 0.574 0.381
O 0.911 0.044 0.814
O 0.314 0.419 0.647
O 0.052 0.350 0.479
O 0.045 0.855 0.729
O 0.930 0.623 0.525
O 0.952 0.150 0.265
K has 4 to 7 O at 2.54–3.07 Å; Rb has 4 to 8 O at 2.61–3.17 Å; Ta has 5 or 6 O at 1.80–2.28 Å, not counting any longer bonds; Au has 2 O at 2.01–2.03 Å.

The relaxation of S31 on the coarser k-mesh, printed by the script:
step    energy/eV  volume/Å³  force/(eV/Å)  pressure/GPa  cycles
   1  -1269.05177    938.017        0.3123          0.78      13
   2  -1269.07797    940.357        0.0225        -0.009      20

VASP's OSZICAR for S31, on the final 3×3×2 k-mesh:
       N       E                     dE             d eps       ncg     rms          rms(c)
DAV:   1    -0.127008140914E+04   -0.12701E+04   -0.23739E+01 10530   0.182E+01    0.160E+02
DAV:   2    -0.126921528335E+04    0.86613E+00   -0.44811E+00 11450   0.113E+01    0.958E+01
DAV:   3    -0.126911976452E+04    0.95519E-01   -0.11775E+00 12250   0.630E+00    0.783E+00
DAV:   4    -0.126910011790E+04    0.19647E-01   -0.34149E-01 12050   0.261E+00    0.696E+00
DAV:   5    -0.126908871201E+04    0.11406E-01   -0.17379E-01 12680   0.182E+00    0.217E+00
DAV:   6    -0.126908558324E+04    0.31288E-02   -0.31189E-02 12660   0.107E+00    0.933E-01
DAV:   7    -0.126908612040E+04   -0.53716E-03   -0.85311E-03 13000   0.391E-01    0.947E-01
DAV:   8    -0.126908642239E+04   -0.30199E-03   -0.24862E-03 12970   0.170E-01    0.938E-01
DAV:   9    -0.126908648236E+04   -0.59970E-04   -0.65958E-04 12670   0.860E-02    0.107E+00
DAV:  10    -0.126908649980E+04   -0.17438E-04   -0.33584E-04 11580   0.704E-02    0.173E+00
DAV:  11    -0.126908658929E+04   -0.89495E-04   -0.29267E-04 11090   0.676E-02    0.276E+00
DAV:  12    -0.126908666756E+04   -0.78268E-04   -0.14293E-04  8660   0.513E-02    0.352E+00
DAV:  13    -0.126908643661E+04    0.23095E-03   -0.17045E-03 10950   0.180E-01    0.142E+00
DAV:  14    -0.126908687097E+04   -0.43436E-03   -0.32345E-03 12080   0.132E-01    0.621E+00
DAV:  15    -0.126908646970E+04    0.40127E-03   -0.11898E-03 10630   0.123E-01    0.345E+00
DAV:  16    -0.126908638503E+04    0.84677E-04   -0.15719E-03 11520   0.131E-01    0.975E-02
DAV:  17    -0.126908640454E+04   -0.19511E-04   -0.22948E-04  7270   0.581E-02    0.197E-01
DAV:  18    -0.126908641307E+04   -0.85289E-05   -0.84542E-05  5520   0.305E-02
   1 F= -.12690864E+04 E0= -.12690864E+04  d E =-.124810E-21

S35, as DFT relaxed it:
P-1; a 9.597, b 9.815, c 11.447, α 99.6, β 91.7, γ 117.2
K 2i 0.927 0.338 0.833
K 2i 0.257 0.027 0.528
Rb 2i 0.249 0.677 0.914
Rb 2i 0.427 0.335 0.829
Ta 2i 0.082 0.651 0.627
Ta 2i 0.274 0.042 0.034
Ta 2i 0.865 0.707 0.893
Ta 2i 0.393 0.289 0.306
Ta 2i 0.188 0.372 0.573
Ta 2i 0.502 0.981 0.763
Au 2i 0.685 0.303 0.605
Au 2i 0.995 0.051 0.733
O 2i 0.142 0.448 0.038
O 2i 0.533 0.806 0.843
O 2i 0.106 0.484 0.685
O 2i 0.691 0.101 0.875
O 2i 0.072 0.874 0.973
O 2i 0.025 0.324 0.245
O 2i 0.527 0.143 0.686
O 2i 0.161 0.221 0.661
O 2i 0.850 0.463 0.524
O 2i 0.826 0.889 0.806
O 2i 0.414 0.114 0.355
O 2i 0.022 0.752 0.519
O 2i 0.244 0.211 0.995
O 2i 0.665 0.593 0.786
O 2i 0.403 0.542 0.642
O 2i 0.385 0.022 0.903
O 2i 0.282 0.819 0.688
O 2i 0.286 0.307 0.441
K has 4 or 6 O at 2.53–3.03 Å; Rb has 5 or 8 O at 2.64–3.18 Å; Ta has 6 O at 1.81–2.34 Å; Au has 2 O at 2.01–2.03 Å.

The relaxation of S35 on the coarser k-mesh, printed by the script:
step    energy/eV  volume/Å³  force/(eV/Å)  pressure/GPa  cycles
   1   -1269.0417    936.932        0.3079         0.775      13
   2  -1269.06838    938.902        0.0243        -0.023      38

VASP's OSZICAR for S35, on the final 3×3×2 k-mesh:
       N       E                     dE             d eps       ncg     rms          rms(c)
DAV:   1    -0.127006498946E+04   -0.12701E+04   -0.23827E+01 10580   0.179E+01    0.164E+02
DAV:   2    -0.126916901188E+04    0.89598E+00   -0.43576E+00 11650   0.110E+01    0.962E+01
DAV:   3    -0.126910394647E+04    0.65065E-01   -0.10497E+00 12300   0.563E+00    0.881E+00
DAV:   4    -0.126908971839E+04    0.14228E-01   -0.28232E-01 12130   0.229E+00    0.812E+00
DAV:   5    -0.126907913257E+04    0.10586E-01   -0.93055E-02 12670   0.134E+00    0.455E+00
DAV:   6    -0.126907741809E+04    0.17145E-02   -0.19190E-02 12670   0.780E-01    0.120E+00
DAV:   7    -0.126907758348E+04   -0.16538E-03   -0.78369E-03 12980   0.437E-01    0.168E+00
DAV:   8    -0.126907789181E+04   -0.30833E-03   -0.29269E-03 12780   0.187E-01    0.126E+00
DAV:   9    -0.126907787522E+04    0.16588E-04   -0.66713E-04 12910   0.916E-02    0.122E+00
DAV:  10    -0.126907783636E+04    0.38856E-04   -0.19090E-04  9910   0.612E-02    0.106E+00
DAV:  11    -0.126907784573E+04   -0.93684E-05   -0.22242E-03 11720   0.229E-01    0.850E-01
DAV:  12    -0.126907779586E+04    0.49868E-04   -0.36830E-04  9800   0.833E-02    0.697E-01
DAV:  13    -0.126907774205E+04    0.53812E-04   -0.17269E-04  9810   0.554E-02    0.263E-01
DAV:  14    -0.126907774152E+04    0.53506E-06   -0.18758E-05  5530   0.239E-02
   1 F= -.12690777E+04 E0= -.12690777E+04  d E =-.322558E-27

S43, as DFT relaxed it:
P-1; a 9.629, b 9.800, c 11.405, α 99.6, β 91.8, γ 117.2
K 2i 0.255 0.524 0.026
K 2i 0.257 0.186 0.410
Rb 2i 0.427 0.838 0.333
Rb 2i 0.928 0.842 0.336
Ta 2i 0.394 0.788 0.806
Ta 2i 0.190 0.871 0.071
Ta 2i 0.496 0.481 0.263
Ta 2i 0.729 0.464 0.465
Ta 2i 0.922 0.853 0.871
Ta 2i 0.859 0.203 0.397
Au 2i 0.682 0.802 0.103
Au 2i 0.996 0.550 0.232
O 2i 0.521 0.642 0.185
O 2i 0.162 0.719 0.160
O 2i 0.851 0.961 0.025
O 2i 0.826 0.391 0.307
O 2i 0.416 0.612 0.855
O 2i 0.020 0.251 0.020
O 2i 0.238 0.702 0.491
O 2i 0.663 0.094 0.287
O 2i 0.405 0.042 0.138
O 2i 0.377 0.516 0.402
O 2i 0.277 0.318 0.188
O 2i 0.285 0.803 0.939
O 2i 0.171 0.958 0.531
O 2i 0.532 0.306 0.345
O 2i 0.116 0.989 0.186
O 2i 0.681 0.603 0.379
O 2i 0.071 0.361 0.478
O 2i 0.028 0.835 0.739
K has 6 or 7 O at 2.55–3.04 Å; Rb has 4 O at 2.61–2.85 Å; Ta has 5 or 6 O at 1.81–2.28 Å, not counting any longer bonds; Au has 2 O at 2.01–2.03 Å.

The relaxation of S43 on the coarser k-mesh, printed by the script:
step    energy/eV  volume/Å³  force/(eV/Å)  pressure/GPa  cycles
   1  -1269.00157     935.07         0.305         0.776      14
   2  -1269.02862    936.756        0.0339        -0.033      22

VASP's OSZICAR for S43, on the final 3×3×2 k-mesh:
       N       E                     dE             d eps       ncg     rms          rms(c)
DAV:   1    -0.127002063673E+04   -0.12700E+04   -0.23744E+01 10470   0.183E+01    0.162E+02
DAV:   2    -0.126915120831E+04    0.86943E+00   -0.44290E+00 11540   0.112E+01    0.962E+01
DAV:   3    -0.126906975248E+04    0.81456E-01   -0.11289E+00 12280   0.602E+00    0.830E+00
DAV:   4    -0.126905249650E+04    0.17256E-01   -0.31977E-01 12060   0.247E+00    0.766E+00
DAV:   5    -0.126903920558E+04    0.13291E-01   -0.13507E-01 12670   0.161E+00    0.320E+00
DAV:   6    -0.126903736219E+04    0.18434E-02   -0.22320E-02 12630   0.872E-01    0.110E+00
DAV:   7    -0.126903773784E+04   -0.37565E-03   -0.70626E-03 13000   0.400E-01    0.123E+00
DAV:   8    -0.126903803402E+04   -0.29619E-03   -0.25555E-03 12820   0.173E-01    0.114E+00
DAV:   9    -0.126903801484E+04    0.19180E-04   -0.71120E-04 12970   0.989E-02    0.106E+00
DAV:  10    -0.126903798136E+04    0.33482E-04   -0.22849E-04 10190   0.717E-02    0.622E-01
DAV:  11    -0.126903809781E+04   -0.11644E-03   -0.23983E-03 11690   0.247E-01    0.122E+00
DAV:  12    -0.126903801062E+04    0.87182E-04   -0.43168E-04  9370   0.101E-01    0.750E-01
DAV:  13    -0.126903793160E+04    0.79019E-04   -0.25325E-04 10080   0.607E-02    0.267E-01
DAV:  14    -0.126903793149E+04    0.11796E-06   -0.27267E-05  5690   0.259E-02
   1 F= -.12690379E+04 E0= -.12690379E+04  d E =-.127363E-26

S982, as DFT relaxed it:
C2; a 12.808, b 9.304, c 9.467, α 90.0, β 121.7, γ 90.0
K 4c 0.421 0.270 0.808
Rb 4c 0.190 0.151 0.417
Ta 4c 0.337 0.819 0.174
Ta 4c 0.167 0.976 0.826
Ta 2b 0.500 0.981 0.500
Ta 2b 0.000 0.814 0.500
Au 2a 0.000 0.456 0.000
Au 2a 0.000 0.143 0.000
O 4c 0.848 0.451 0.010
O 4c 0.387 0.646 0.087
O 4c 0.009 0.354 0.340
O 4c 0.163 0.853 0.991
O 4c 0.322 0.942 0.329
O 4c 0.288 0.650 0.250
O 4c 0.008 0.944 0.339
O 4c 0.048 0.649 0.416
O 4c 0.177 0.850 0.671
K has 6 O at 2.59–3.11 Å; Rb has 6 O at 2.78–3.02 Å; Ta has 6 O at 1.93–2.07 Å; Au has 2 O at 2.00–2.01 Å.

The relaxation of S982 on the coarser k-mesh, printed by the script:
step   energy/eV  volume/Å³  force/(eV/Å)  pressure/GPa  cycles
   1  -634.14316    477.471        0.1232         0.825      12
   2  -634.11845    487.083        0.1209        -0.688      30
   3  -634.15113    479.815         0.015         -0.02      16

VASP's OSZICAR for S982, on the final 4×4×3 k-mesh:
       N       E                     dE             d eps       ncg     rms          rms(c)
DAV:   1    -0.634563742214E+03   -0.63456E+03   -0.11626E+01 13224   0.149E+01    0.126E+02
DAV:   2    -0.634159698171E+03    0.40404E+00   -0.21239E+00 16656   0.867E+00    0.760E+01
DAV:   3    -0.634160188100E+03   -0.48993E-03   -0.36044E-01 16320   0.498E+00    0.524E+00
DAV:   4    -0.634153424738E+03    0.67634E-02   -0.87362E-02 16864   0.181E+00    0.348E+00
DAV:   5    -0.634153311061E+03    0.11368E-03   -0.35114E-02 17032   0.133E+00    0.118E+00
DAV:   6    -0.634153080427E+03    0.23063E-03   -0.82573E-03 16960   0.739E-01    0.460E-01
DAV:   7    -0.634153064750E+03    0.15677E-04   -0.15602E-03 16544   0.267E-01    0.279E-01
DAV:   8    -0.634153103716E+03   -0.38966E-04   -0.56378E-04 17160   0.122E-01    0.148E-01
DAV:   9    -0.634153110194E+03   -0.64776E-05   -0.12281E-04 14440   0.632E-02    0.135E-01
DAV:  10    -0.634153107324E+03    0.28698E-05   -0.60342E-05 11552   0.554E-02
   1 F= -.63415311E+03 E0= -.63415311E+03  d E =-.301437E-80

RbAuO2, as DFT relaxed it:
Cmcm; a 4.450, b 12.353, c 6.030, α 90.0, β 90.0, γ 90.0
Rb 4c 0.000 0.704 0.750
Au 4c 0.500 0.503 0.250
O 8f 0.500 0.607 0.505
Rb has 6 O at 2.80–2.92 Å; Au has 4 O at 2.01 Å.

The relaxation of RbAuO2 on the coarser k-mesh, printed by the script:
step   energy/eV  volume/Å³  force/(eV/Å)  pressure/GPa  cycles
   1  -160.70603    176.981        0.0678        -1.179      14
   2  -160.72459    173.461        0.0692        -0.577      17
   3  -160.73842     168.78        0.0262         0.155      16
   4  -160.74415    167.016        0.0221         0.264      21
   5  -160.74866    165.499         0.018         0.092      15
   6  -160.74875    165.729        0.0038         -0.02      16

VASP's OSZICAR for RbAuO2, on the final 6×4×4 k-mesh:
       N       E                     dE             d eps       ncg     rms          rms(c)
DAV:   1    -0.161361786377E+03   -0.16136E+03   -0.41927E+00  7168   0.442E+01    0.334E+01
DAV:   2    -0.160734303474E+03    0.62748E+00   -0.16334E+00  7808   0.285E+01    0.200E+01
DAV:   3    -0.160748273751E+03   -0.13970E-01   -0.28556E-01  7680   0.694E+00    0.845E+00
DAV:   4    -0.160750029753E+03   -0.17560E-02   -0.50500E-02  8248   0.190E+00    0.876E+00
DAV:   5    -0.160749011011E+03    0.10187E-02   -0.62945E-03  7960   0.634E-01    0.639E+00
DAV:   6    -0.160748813608E+03    0.19740E-03   -0.14956E-03  8400   0.351E-01    0.446E+00
DAV:   7    -0.160748036264E+03    0.77734E-03   -0.63035E-03  8344   0.998E-01    0.275E-01
DAV:   8    -0.160748014385E+03    0.21879E-04   -0.10078E-03  7920   0.399E-01    0.291E-01
DAV:   9    -0.160748028613E+03   -0.14229E-04   -0.22144E-04  8400   0.111E-01    0.617E-01
DAV:  10    -0.160748027559E+03    0.10538E-05   -0.24718E-05  6344   0.463E-02    0.428E-01
DAV:  11    -0.160748028828E+03   -0.12682E-05   -0.26965E-05  4616   0.234E-02    0.299E-02
DAV:  12    -0.160748028242E+03    0.58529E-06   -0.33898E-06  3768   0.200E-02
   1 F= -.16074803E+03 E0= -.16074803E+03  d E =-.879576E-24

Rb8Ta6O19, as DFT relaxed it:
I4/m; a 9.660, b 9.660, c 13.386, α 90.0, β 90.0, γ 90.0
Rb 16i 0.085 0.275 0.354
Ta 4e 0.000 0.000 0.173
Ta 8h 0.110 0.220 0.000
O 8h 0.269 0.086 0.000
O 16i 0.094 0.181 0.146
O 8h 0.209 0.378 0.000
O 4e 0.000 0.000 0.309
O 2a 0.000 0.000 0.000
Rb has 6 O at 2.75–3.15 Å; Ta has 5 or 6 O at 1.81–2.32 Å, not counting any longer bonds.

The relaxation of Rb8Ta6O19 on the coarser k-mesh, printed by the script:
step   energy/eV  volume/Å³  force/(eV/Å)  pressure/GPa  cycles
   1  -632.68258    636.484        0.1562        -0.412      12
   2  -632.70378    623.823        0.1604         0.247      13
   3  -632.71132    624.525        0.0116         0.029      13

VASP's OSZICAR for Rb8Ta6O19, on the final 3×3×4 k-mesh:
       N       E                     dE             d eps       ncg     rms          rms(c)
DAV:   1    -0.632862615295E+03   -0.63286E+03   -0.11153E+01  7670   0.154E+01    0.991E+01
DAV:   2    -0.632715414503E+03    0.14720E+00   -0.77555E-01  9632   0.595E+00    0.619E+01
DAV:   3    -0.632716002819E+03   -0.58832E-03   -0.33712E-01  8952   0.216E+00    0.128E+01
DAV:   4    -0.632714715520E+03    0.12873E-02   -0.10435E-01  9968   0.133E+00    0.231E+00
DAV:   5    -0.632711747953E+03    0.29676E-02   -0.21714E-02 10384   0.698E-01    0.469E-01
DAV:   6    -0.632712008358E+03   -0.26040E-03   -0.45915E-03 10624   0.234E-01    0.119E+00
DAV:   7    -0.632712042179E+03   -0.33821E-04   -0.80821E-04 10416   0.117E-01    0.185E-01
DAV:   8    -0.632712040817E+03    0.13615E-05   -0.13865E-04  9016   0.531E-02    0.139E-01
DAV:   9    -0.632712043140E+03   -0.23230E-05   -0.14028E-05  4984   0.237E-02
   1 F= -.63271204E+03 E0= -.63271204E+03  d E =-.138871E-31

Ta2O5, as DFT relaxed it:
C2/c; a 12.797, b 4.845, c 5.511, α 90.0, β 104.3, γ 90.0
Ta 8f 0.140 0.246 0.764
O 8f 0.295 0.427 0.872
O 4e 0.000 0.903 0.250
O 8f 0.391 0.942 0.031
Ta has 6 O at 1.84–2.14 Å.

The relaxation of Ta2O5 on the coarser k-mesh, printed by the script:
step   energy/eV  volume/Å³  force/(eV/Å)  pressure/GPa  cycles
   1  -304.37707    167.704        0.1589        -0.844       7
   2  -304.39334    165.402        0.0249        -0.027      10
   3  -304.39358    165.517         0.003         0.084      11

VASP's OSZICAR for Ta2O5, on the final 5×5×4 k-mesh:
       N       E                     dE             d eps       ncg     rms          rms(c)
DAV:   1    -0.304463486442E+03   -0.30446E+03   -0.48185E+00 10052   0.172E+01    0.823E+01
DAV:   2    -0.304393637651E+03    0.69849E-01   -0.28850E-01 11668   0.474E+00    0.505E+01
DAV:   3    -0.304398763312E+03   -0.51257E-02   -0.45127E-02 11772   0.228E+00    0.339E+00
DAV:   4    -0.304395357745E+03    0.34056E-02   -0.80380E-03 12052   0.894E-01    0.570E-01
DAV:   5    -0.304395492848E+03   -0.13510E-03   -0.16869E-03 11236   0.251E-01    0.229E-01
DAV:   6    -0.304395464659E+03    0.28189E-04   -0.14611E-04 10708   0.149E-01    0.747E-02
DAV:   7    -0.304395463802E+03    0.85661E-06   -0.19774E-05  7593   0.393E-02
   1 F= -.30439546E+03 E0= -.30439546E+03  d E =-.328654E-15
